# Phonons of TlVCl3 in DFT: KRbTlV3Cl9

Calculated with VASP (r²SCAN+rVV10) and phonopy.

## The displacements

| Run | Atom | Displacement (Å) | Energy above the undisplaced cell (meV) | Restoring force over displacement (eV/Å²) | Electronic steps |
| --- | --- | --- | --- | --- | --- |
| 1 | Cl 1 | 0.0123 0.0158 0.0000 | 0.53 | 2.749 | 25 |
| 2 | Cl 1 | 0.0000 0.0000 0.0200 | 1.09 | 5.471 | 25 |
| 3 | Cl 4 | 0.0123 0.0158 0.0000 | 1.10 | 5.543 | 25 |
| 4 | Cl 4 | 0.0000 0.0000 0.0200 | 0.76 | 3.232 | 25 |
| 5 | Cl 7 | 0.0123 0.0158 0.0000 | 0.96 | 4.752 | 25 |
| 6 | Cl 7 | 0.0000 0.0000 0.0200 | 1.06 | 5.080 | 25 |
| 7 | V 37 | 0.0123 0.0158 0.0000 | 1.91 | 9.123 | 25 |
| 8 | V 37 | 0.0000 0.0000 0.0200 | 1.76 | 9.130 | 25 |
| 9 | Tl 49 | 0.0123 0.0158 0.0000 | 0.38 | 1.923 | 25 |
| 10 | Tl 49 | 0.0000 0.0000 0.0200 | 0.36 | 1.785 | 25 |
| 11 | Cl 1 | −0.0123 −0.0158 0.0000 | 0.54 | 2.723 | 25 |
| 12 | Cl 1 | 0.0000 0.0000 −0.0200 | 1.00 | 5.051 | 25 |
| 13 | Cl 4 | −0.0123 −0.0158 0.0000 | 1.03 | 5.174 | 25 |
| 14 | Cl 4 | 0.0000 0.0000 −0.0200 | 0.55 | 3.259 | 25 |
| 15 | Cl 7 | −0.0123 −0.0158 0.0000 | 0.98 | 5.069 | 25 |
| 16 | Cl 7 | 0.0000 0.0000 −0.0200 | 1.04 | 5.373 | 25 |
| 17 | V 37 | −0.0123 −0.0158 0.0000 | 1.70 | 9.064 | 25 |
| 18 | V 37 | 0.0000 0.0000 −0.0200 | 1.89 | 9.090 | 25 |
| 19 | Tl 49 | −0.0123 −0.0158 0.0000 | 0.36 | 1.906 | 25 |
| 20 | Tl 49 | 0.0000 0.0000 −0.0200 | 0.35 | 1.782 | 25 |

## The run that the report quotes

```
DAV:  19    -0.112099512844E+04   -0.12533E-03   -0.17417E-03  9632   0.789E-02    0.364E-02
DAV:  20    -0.112099527454E+04   -0.14610E-03   -0.74217E-04  9496   0.684E-02    0.167E-02
DAV:  21    -0.112099535350E+04   -0.78956E-04   -0.31333E-04  7396   0.359E-02    0.875E-03
DAV:  22    -0.112099536351E+04   -0.10007E-04   -0.13049E-04  5184   0.287E-02    0.524E-03
DAV:  23    -0.112099535931E+04    0.41960E-05   -0.56625E-05  5112   0.188E-02    0.476E-03
DAV:  24    -0.112099536161E+04   -0.22966E-05   -0.25471E-05  5120   0.193E-02    0.204E-03
DAV:  25    -0.112099536189E+04   -0.28161E-06   -0.11508E-05  5096   0.115E-02
   1 F= -.11209954E+04 E0= -.11209954E+04  d E =-.329538E-25  mag=    35.9999
```

```
  FREE ENERGIE OF THE ION-ELECTRON SYSTEM (eV)
  ---------------------------------------------------
  free  energy   TOTEN  =     -1120.99536189 eV

  energy  without entropy=    -1120.99536189  energy(sigma->0) =    -1120.99536189
 POSITION                                       TOTAL-FORCE (eV/Angst)
 -----------------------------------------------------------------------------------
      6.29801      8.41122     11.62718        -0.000290     -0.001375     -0.002655
      6.29801      4.67290     11.62718         0.000066      0.000000     -0.001896
      6.29801      0.93458     11.62718        -0.000290      0.001375     -0.002655
      1.53933     10.28039      7.32231        -0.002378      0.000000     -0.007493
      1.53933      6.54206      7.32231        -0.002733      0.000379     -0.007187
      1.53933      2.80374      7.32231        -0.002733     -0.000379     -0.007187
      4.55710     10.28039      8.73997         0.000493     -0.000000     -0.000652
      4.55710      6.54206      8.73997         0.000279     -0.000090     -0.000078
      4.55710      2.80374      8.73997         0.000279      0.000090     -0.000078
      0.19218     10.28039     13.17746         0.013876      0.000000      0.040336
      0.19218      6.54206     13.17746        -0.000015     -0.001039      0.000345
      0.19218      2.80374     13.17746        -0.000015      0.001039      0.000345
      5.90426     10.28039     14.59512        -0.003659      0.000000      0.008321
      5.90426      6.54206     14.59512        -0.002502     -0.000486      0.007519
      5.90426      2.80374     14.59512        -0.002502      0.000486      0.007519
      8.53767      8.41122      1.43416        -0.007305     -0.008496      0.016305
      8.53767      4.67290      1.43416         0.000118     -0.000000      0.001251
      8.53767      0.93458      1.43416        -0.007305      0.008496      0.016305
      6.79676     10.28039      4.32137         0.000873     -0.000000     -0.002510
      6.79676      6.54206      4.32137         0.000442      0.000848     -0.002152
      6.79676      2.80374      4.32137         0.000442     -0.000848     -0.002152
      4.17274      8.41122      5.87165        -0.000476      0.000477     -0.001462
      4.17274      4.67290      5.87165        -0.000186      0.000000     -0.000726
      4.17274      0.93458      5.87165        -0.000476     -0.000477     -0.001462
      7.19051      8.41122      7.28931         0.002393     -0.000247      0.004784
      7.19051      4.67290      7.28931         0.002179     -0.000000      0.005564
      7.19051      0.93458      7.28931         0.002393      0.000247      0.004784
      1.93308      8.41122     10.29025         0.000360     -0.000532      0.000352
      1.93308      4.67290     10.29025         0.000469      0.000000      0.001245
      1.93308      0.93458     10.29025         0.000360      0.000532      0.000352
      2.82559      8.41122      0.01650        -0.008178      0.012249      0.011270
      2.82559      4.67290      0.01650         0.002252      0.000000     -0.005510
      2.82559      0.93458      0.01650        -0.008178     -0.012249      0.011270
      2.43184     10.28039      2.98444         0.029216     -0.000000      0.076346
      2.43184      6.54206      2.98444        -0.000260      0.001323      0.003100
      2.43184      2.80374      2.98444        -0.000260     -0.001323      0.003100
      1.38607     10.28039      0.80334        -0.028447     -0.000000     -0.179358
      1.38607      6.54206      0.78334        -0.005947      0.000097     -0.000725
      1.38607      2.80374      0.78334        -0.005947     -0.000097     -0.000725
      7.34377      8.41122     13.82828         0.014086      0.007498     -0.006217
      7.34377      4.67290     13.82828         0.008377     -0.000000     -0.004027
      7.34377      0.93458     13.82828         0.014086     -0.007498     -0.006217
      2.97885      8.41122      8.08915         0.007359     -0.000156      0.005166
      2.97885      4.67290      8.08915         0.007751     -0.000000      0.004043
      2.97885      0.93458      8.08915         0.007359      0.000156      0.005166
      5.75099     10.28039      6.52247        -0.007535     -0.000000     -0.001509
      5.75099      6.54206      6.52247        -0.007579     -0.000252     -0.002443
      5.75099      2.80374      6.52247        -0.007579      0.000252     -0.002443
      3.78611     10.28039     12.06819        -0.003817      0.000000      0.001952
      3.78611      6.54206     12.06819        -0.000706      0.000955     -0.000561
      3.78611      2.80374     12.06819        -0.000706     -0.000955     -0.000561
      4.94374      8.41122      2.54343         0.004204     -0.003234     -0.001580
      4.94374      4.67290      2.54343         0.000886     -0.000000     -0.000043
      4.94374      0.93458      2.54343         0.004204      0.003234     -0.001580
      0.57881      8.41122      4.76238        -0.002536     -0.003228      0.003283
      0.57881      4.67290      4.76238         0.000556     -0.000000     -0.001057
      0.57881      0.93458      4.76238        -0.002536      0.003228      0.003283
      8.15103     10.28039      9.84924        -0.000457     -0.000000      0.006164
      8.15103      6.54206      9.84924        -0.000915      0.000603      0.002716
      8.15103      2.80374      9.84924        -0.000915     -0.000603      0.002716
 -----------------------------------------------------------------------------------
    total drift:                               -0.000631      0.000000      0.000105
```

## Frequencies at the wave vectors that the supercell holds, in THz

(0.333, 0.000, 0.000): 1.03 1.06 1.09 1.10 1.12 1.21 1.26 1.32 1.44 1.45 1.61 1.76 2.59 2.60 2.88 2.91 2.91 3.14 3.43 3.48 3.68 3.86 3.94 4.11 4.12 4.19 4.25 4.41 4.42 4.61 4.71 4.72 4.87 5.05 5.22 5.40 5.77 5.80 5.89 5.90 6.06 6.08 6.10 6.17 6.86 6.86 6.96 7.00 7.38 7.39 7.47 7.48 7.91 7.98 8.13 8.18 8.31 8.46 8.69 8.70

Further known sources of error: the phonons' missing dipole–dipole term.
